# Phonons of Ti3SnBr16 in DFT: Ti6Sn2PbBr36

Calculated with VASP (r²SCAN+rVV10) and phonopy.

## The displacements

| Run | Atom | Displacement (Å) | Energy above the undisplaced cell (meV) | Restoring force over displacement (eV/Å²) | Electronic steps |
| --- | --- | --- | --- | --- | --- |
| 1 | Ti 1 | 0.0000 0.0142 0.0141 | 3.94 | 19.414 | 14 |
| 2 | Ti 1 | 0.0200 0.0000 0.0000 | 3.99 | 19.745 | 14 |
| 3 | Ti 5 | 0.0116 0.0116 0.0115 | 4.05 | 20.284 | 14 |
| 4 | Br 7 | 0.0000 0.0000 0.0200 | 1.02 | 4.661 | 16 |
| 5 | Br 7 | 0.0200 0.0000 0.0000 | 1.05 | 5.186 | 16 |
| 6 | Br 7 | 0.0000 0.0200 0.0000 | 1.01 | 4.699 | 17 |
| 7 | Br 8 | 0.0000 0.0000 0.0200 | 1.13 | 5.358 | 14 |
| 8 | Br 8 | 0.0200 0.0000 0.0000 | 1.05 | 5.198 | 17 |
| 9 | Br 8 | 0.0000 0.0200 0.0000 | 1.04 | 5.266 | 14 |
| 10 | Br 9 | 0.0000 0.0000 0.0200 | 1.05 | 5.213 | 14 |
| 11 | Br 9 | 0.0200 0.0000 0.0000 | 1.13 | 5.193 | 14 |
| 12 | Br 9 | 0.0000 0.0200 0.0000 | 1.08 | 5.326 | 17 |
| 13 | Br 19 | 0.0000 0.0000 0.0200 | 1.03 | 5.197 | 15 |
| 14 | Br 19 | 0.0200 0.0000 0.0000 | 1.14 | 5.265 | 15 |
| 15 | Br 19 | 0.0000 0.0200 0.0000 | 1.10 | 5.308 | 14 |
| 16 | Sn 39 | 0.0142 0.0000 0.0141 | 3.12 | 15.407 | 14 |
| 17 | Ti 1 | 0.0000 −0.0142 −0.0141 | 3.91 | 19.454 | 14 |
| 18 | Ti 5 | −0.0116 −0.0116 −0.0115 | 3.87 | 18.952 | 16 |
| 19 | Br 7 | 0.0000 0.0000 −0.0200 | 0.91 | 4.647 | 14 |
| 20 | Br 7 | −0.0200 0.0000 0.0000 | 1.09 | 5.137 | 16 |
| 21 | Br 7 | 0.0000 −0.0200 0.0000 | 0.94 | 4.705 | 16 |
| 22 | Br 8 | 0.0000 0.0000 −0.0200 | 1.07 | 5.273 | 14 |
| 23 | Br 8 | −0.0200 0.0000 0.0000 | 1.08 | 5.178 | 16 |
| 24 | Br 8 | 0.0000 −0.0200 0.0000 | 1.14 | 5.297 | 14 |
| 25 | Br 9 | 0.0000 0.0000 −0.0200 | 1.11 | 5.220 | 16 |
| 26 | Br 9 | −0.0200 0.0000 0.0000 | 1.02 | 5.215 | 16 |
| 27 | Br 9 | 0.0000 −0.0200 0.0000 | 1.13 | 5.412 | 12 |
| 28 | Br 19 | 0.0000 0.0000 −0.0200 | 1.15 | 5.332 | 14 |
| 29 | Br 19 | −0.0200 0.0000 0.0000 | 1.03 | 5.225 | 16 |
| 30 | Br 19 | 0.0000 −0.0200 0.0000 | 1.08 | 5.215 | 14 |
| 31 | Sn 39 | −0.0142 0.0000 −0.0141 | 3.13 | 15.513 | 14 |
| 32 | Ti 1 | −0.0200 0.0000 0.0000 | 3.99 | 19.755 | 14 |

## The run that the report quotes

```
DAV:   8    -0.603796794874E+03    0.35914E-03   -0.86379E-04   752   0.295E-01    0.496E-02
DAV:   9    -0.603796723026E+03    0.71848E-04   -0.42449E-04   760   0.123E-01    0.234E-02
DAV:  10    -0.603796684126E+03    0.38900E-04   -0.54453E-05   768   0.637E-02    0.164E-02
DAV:  11    -0.603796716727E+03   -0.32600E-04   -0.73547E-05   680   0.276E-02    0.184E-02
DAV:  12    -0.603796691524E+03    0.25202E-04   -0.27464E-05   656   0.537E-02    0.454E-03
DAV:  13    -0.603796692474E+03   -0.94952E-06   -0.15230E-05   656   0.175E-02    0.240E-03
DAV:  14    -0.603796693112E+03   -0.63820E-06   -0.43987E-07   312   0.979E-03
   1 F= -.60379669E+03 E0= -.60379669E+03  d E =-.203692E-11
```

```
  FREE ENERGIE OF THE ION-ELECTRON SYSTEM (eV)
  ---------------------------------------------------
  free  energy   TOTEN  =      -603.79669311 eV

  energy  without entropy=     -603.79669311  energy(sigma->0) =     -603.79669311
 POSITION                                       TOTAL-FORCE (eV/Angst)
 -----------------------------------------------------------------------------------
     11.16553      8.40081      8.32855         0.395100      0.000034      0.000717
      8.40081      0.00000      2.77618        -0.002522      0.000193      0.002257
      0.00000      2.78473      8.32855         0.004140      0.000771     -0.000603
      2.78473      0.00000      2.77618        -0.000393     -0.000112      0.002322
      0.00000      5.59277      2.77618         0.004884     -0.000105     -0.003100
      5.59277      0.00000      8.32855        -0.008444      0.000049      0.003246
      4.11426      4.19672      9.72895         0.002068     -0.001747     -0.003090
      1.32882      9.72390      6.95814        -0.092017     -0.070660      0.073346
      7.07751      1.37131      4.10197        -0.002628      0.000639      0.001363
      9.81422      4.10802      9.65434        -0.003014      0.003536      0.002581
      6.98881      7.07127      4.17658         0.004380      0.000442     -0.004553
      1.46164      9.85671      1.40577        -0.002290     -0.001634     -0.002201
      4.19672      4.11426      4.17658        -0.002040     -0.000103     -0.003815
      1.37131      4.10802      7.00277         0.000090      0.002774     -0.001536
      1.46164      1.32882      4.14660        -0.001700      0.000717      0.000730
      9.85671      9.72390      9.69897        -0.097065      0.080686      0.081398
      7.07127      6.98881      9.72895         0.000249      0.004363     -0.005097
      7.07751      9.81422      1.45040        -0.003231     -0.001484     -0.002403
      4.25010      9.84471      9.66649        -0.000327      0.001599      0.000065
      6.93543      9.84471      6.99062         0.004677     -0.002796     -0.005930
      6.93543      1.34082      9.66649         0.003652      0.001363      0.003911
      9.84471      4.25010      4.11412        -0.002909     -0.004383      0.005214
      1.34082      6.93543      4.11412        -0.000077      0.002971      0.004095
      1.34082      4.25010      1.43825        -0.000326     -0.002042     -0.002035
      4.11426      6.98881      6.92816         0.000868      0.001072      0.002259
      9.85671      1.46164      6.95814        -0.002605     -0.002940     -0.001969
      4.10802      1.37131      1.45040         0.003716      0.001886     -0.002692
      9.81422      7.07751      7.00277        -0.102446     -0.083923     -0.082535
      4.19672      7.07127      1.37579        -0.000763     -0.000835      0.002621
      9.72390      1.32882      1.40577         0.003364      0.001227     -0.002565
      9.84471      6.93543      1.43825        -0.002613      0.003448     -0.003165
      4.25010      1.34082      6.99062        -0.001310     -0.000233     -0.002028
      1.37131      7.07751      9.65434        -0.096466      0.072906     -0.073700
      9.72390      9.85671      4.14660         0.002820     -0.000372      0.001118
      6.98881      4.11426      1.37579         0.003108      0.000469      0.003379
      7.07127      4.19672      6.92816         0.001405     -0.003654      0.004229
      4.10802      9.81422      4.10197         0.003093     -0.001035      0.001647
      1.32882      1.46164      9.69897         0.000049     -0.002826      0.001579
      5.59277      5.59277      0.00000        -0.006383     -0.002566      0.002271
      5.59277      5.59277      5.55237        -0.006095      0.002301      0.002667
 -----------------------------------------------------------------------------------
    total drift:                                0.000495      0.000310      0.000252
```

## Frequencies at the wave vectors that the supercell holds, in THz

Further known sources of error: the phonons' missing dipole–dipole term.
